# A search under pressure: K2Na2Ca10Ag3HgCl28

DFT here is VASP in r²SCAN+rVV10.

P1 at 5 GPa, as DFT relaxed it:
P1; a 7.734, b 11.773, c 11.802, α 109.7, β 99.3, γ 99.5
K 0.319 0.120 0.560
K 0.898 0.803 0.185
Na 0.812 0.750 0.856
Na 0.990 0.140 0.245
Ca 0.236 0.782 0.540
Ca 0.479 0.435 0.872
Ca 0.904 0.449 0.543
Ca 0.825 0.106 0.569
Ca 0.644 0.066 0.896
Ca 0.398 0.812 0.179
Ca 0.561 0.447 0.208
Ca 0.726 0.776 0.536
Ca 0.980 0.430 0.896
Ca 0.161 0.103 0.940
Ag 0.514 0.152 0.246
Ag 0.291 0.760 0.844
Ag 0.076 0.459 0.215
Hg 0.395 0.412 0.569
Cl 0.174 0.698 0.291
Cl 0.187 0.507 0.750
Cl 0.145 0.242 0.771
Cl 0.992 0.912 0.480
Cl 0.184 0.534 0.462
Cl 0.301 0.498 0.056
Cl 0.090 0.707 0.992
Cl 0.283 0.287 0.230
Cl 0.235 0.000 0.280
Cl 0.944 0.256 0.007
Cl 0.993 0.716 0.666
Cl 0.897 0.976 0.018
Cl 0.048 0.245 0.485
Cl 0.861 0.990 0.742
Cl 0.620 0.695 0.289
Cl 0.744 0.508 0.754
Cl 0.665 0.232 0.760
Cl 0.515 0.925 0.498
Cl 0.624 0.529 0.457
Cl 0.781 0.512 0.063
Cl 0.559 0.703 0.981
Cl 0.805 0.326 0.271
Cl 0.711 0.997 0.289
Cl 0.486 0.255 0.991
Cl 0.519 0.751 0.696
Cl 0.409 0.979 0.021
Cl 0.627 0.251 0.492
Cl 0.311 0.990 0.745
K has 8 or 9 Cl at 2.91–3.29 Å; Na has 6 Cl at 2.60–2.79 Å; Ca has 7 or 8 Cl at 2.67–3.13 Å; Ag has 6 or 7 Cl at 2.59–2.96 Å; Hg has 6 Cl at 2.77–2.95 Å.

VASP's OSZICAR for P1 at 5 GPa, and the stress from its OUTCAR, to which the script adds a correction for the finite basis (the Pulay stress):
       N       E                     dE             d eps       ncg     rms          rms(c)
DAV:   1    -0.508393928169E+03   -0.50839E+03   -0.10718E+01 16660   0.126E+01    0.476E+00
DAV:   2    -0.508412578373E+03   -0.18650E-01   -0.80656E-01 20270   0.429E+00    0.323E+00
DAV:   3    -0.508399022283E+03    0.13556E-01   -0.64280E-02 21000   0.126E+00    0.206E+00
DAV:   4    -0.508395209150E+03    0.38131E-02   -0.32404E-02 20410   0.684E-01    0.636E-01
DAV:   5    -0.508395706747E+03   -0.49760E-03   -0.14014E-02 19270   0.384E-01    0.302E-01
DAV:   6    -0.508395491057E+03    0.21569E-03   -0.11477E-03 18980   0.161E-01    0.249E-01
DAV:   7    -0.508395305726E+03    0.18533E-03   -0.61509E-04 16000   0.581E-02    0.108E-01
DAV:   8    -0.508395244644E+03    0.61082E-04   -0.85854E-05 13840   0.412E-02    0.243E-02
DAV:   9    -0.508395226643E+03    0.18001E-04   -0.30175E-05 10180   0.279E-02    0.185E-02
DAV:  10    -0.508395219075E+03    0.75678E-05   -0.33742E-05 10940   0.260E-02
   1 F= -.50839522E+03 E0= -.50838560E+03  d E =-.192430E-01
  in kB      48.94330    49.17506    49.16963     0.00428    -0.05563     0.00339
  external pressure =       49.10 kB  Pullay stress =        0.00 kB

P3 at 5 GPa, as DFT relaxed it:
P1; a 7.733, b 11.806, c 11.814, α 110.1, β 99.3, γ 99.6
K 0.749 0.120 0.558
K 0.830 0.805 0.188
Na 0.730 0.755 0.860
Na 0.234 0.749 0.847
Ca 0.666 0.788 0.545
Ca 0.412 0.432 0.886
Ca 0.330 0.452 0.544
Ca 0.255 0.106 0.570
Ca 0.595 0.105 0.944
Ca 0.327 0.803 0.183
Ca 0.504 0.452 0.215
Ca 0.156 0.775 0.539
Ca 0.914 0.436 0.885
Ca 0.070 0.070 0.898
Ag 0.410 0.148 0.242
Ag 0.933 0.136 0.248
Ag 0.990 0.451 0.216
Hg 0.826 0.406 0.568
Cl 0.095 0.690 0.291
Cl 0.628 0.513 0.754
Cl 0.578 0.245 0.774
Cl 0.424 0.917 0.488
Cl 0.612 0.537 0.464
Cl 0.234 0.511 0.063
Cl 0.014 0.701 0.985
Cl 0.232 0.328 0.274
Cl 0.168 0.994 0.291
Cl 0.917 0.262 0.998
Cl 0.430 0.720 0.672
Cl 0.840 0.982 0.022
Cl 0.477 0.251 0.493
Cl 0.288 0.992 0.744
Cl 0.562 0.700 0.297
Cl 0.169 0.505 0.750
Cl 0.093 0.233 0.759
Cl 0.942 0.919 0.491
Cl 0.045 0.530 0.464
Cl 0.718 0.506 0.064
Cl 0.495 0.714 0.992
Cl 0.708 0.285 0.232
Cl 0.630 0.998 0.279
Cl 0.373 0.256 0.002
Cl 0.942 0.758 0.701
Cl 0.320 0.975 0.015
Cl 0.055 0.244 0.485
Cl 0.740 0.996 0.748
K has 8 or 9 Cl at 2.91–3.32 Å; Na has 6 Cl at 2.61–2.81 Å; Ca has 7 to 9 Cl at 2.66–3.29 Å; Ag has 6 or 7 Cl at 2.56–2.96 Å; Hg has 6 Cl at 2.76–2.93 Å.

VASP's OSZICAR for P3 at 5 GPa, and the stress from its OUTCAR, to which the script adds a correction for the finite basis (the Pulay stress):
       N       E                     dE             d eps       ncg     rms          rms(c)
DAV:   1    -0.508372222624E+03   -0.50837E+03   -0.10670E+01 16620   0.131E+01    0.473E+00
DAV:   2    -0.508391374353E+03   -0.19152E-01   -0.83015E-01 20460   0.418E+00    0.319E+00
DAV:   3    -0.508377525498E+03    0.13849E-01   -0.67490E-02 20950   0.132E+00    0.205E+00
DAV:   4    -0.508373524271E+03    0.40012E-02   -0.33310E-02 20730   0.711E-01    0.631E-01
DAV:   5    -0.508374027046E+03   -0.50278E-03   -0.14599E-02 19200   0.373E-01    0.307E-01
DAV:   6    -0.508373798232E+03    0.22881E-03   -0.10920E-03 19060   0.143E-01    0.258E-01
DAV:   7    -0.508373577337E+03    0.22089E-03   -0.67898E-04 15850   0.607E-02    0.112E-01
DAV:   8    -0.508373520293E+03    0.57044E-04   -0.11908E-04 16490   0.409E-02    0.252E-02
DAV:   9    -0.508373492109E+03    0.28184E-04   -0.24876E-05 10090   0.255E-02    0.228E-02
DAV:  10    -0.508373479261E+03    0.12848E-04   -0.45456E-05 11670   0.259E-02
   1 F= -.50837348E+03 E0= -.50836390E+03  d E =-.191602E-01
  in kB      48.91648    49.11704    49.11435    -0.01870    -0.03467    -0.01607
  external pressure =       49.05 kB  Pullay stress =        0.00 kB

P4 at 5 GPa, as DFT relaxed it:
P1; a 7.605, b 12.114, c 12.166, α 114.8, β 99.1, γ 99.1
K 0.263 0.811 0.879
K 0.842 0.775 0.209
Na 0.933 0.493 0.884
Na 0.772 0.816 0.872
Ca 0.177 0.776 0.549
Ca 0.447 0.502 0.897
Ca 0.337 0.418 0.557
Ca 0.916 0.108 0.205
Ca 0.102 0.170 0.883
Ca 0.670 0.776 0.544
Ca 0.837 0.427 0.552
Ca 0.423 0.106 0.205
Ca 0.613 0.180 0.893
Ca 0.266 0.459 0.235
Ag 0.248 0.085 0.531
Ag 0.773 0.481 0.249
Ag 0.746 0.082 0.534
Hg 0.322 0.776 0.180
Cl 0.090 0.649 0.289
Cl 0.844 0.250 0.763
Cl 0.162 0.518 0.744
Cl 0.098 0.515 0.454
Cl 0.945 0.905 0.496
Cl 0.720 0.464 0.023
Cl 0.940 0.271 0.076
Cl 0.159 0.992 0.286
Cl 0.238 0.276 0.303
Cl 0.006 0.730 0.998
Cl 0.285 0.993 0.769
Cl 0.095 0.016 0.017
Cl 0.021 0.237 0.500
Cl 0.450 0.723 0.677
Cl 0.560 0.650 0.283
Cl 0.347 0.254 0.761
Cl 0.656 0.518 0.741
Cl 0.569 0.515 0.449
Cl 0.442 0.908 0.495
Cl 0.206 0.467 0.017
Cl 0.416 0.270 0.073
Cl 0.662 0.992 0.285
Cl 0.737 0.288 0.297
Cl 0.555 0.742 0.001
Cl 0.780 0.987 0.772
Cl 0.604 0.022 0.016
Cl 0.532 0.237 0.499
Cl 0.933 0.714 0.668
K has 8 Cl at 2.89–3.36 Å; Na has 6 or 8 Cl at 2.53–3.18 Å; Ca has 6 to 8 Cl at 2.57–3.26 Å; Ag has 6 Cl at 2.56–3.06 Å; Hg has 8 Cl at 2.80–3.36 Å.

VASP's OSZICAR for P4 at 5 GPa, and the stress from its OUTCAR, to which the script adds a correction for the finite basis (the Pulay stress):
       N       E                     dE             d eps       ncg     rms          rms(c)
DAV:   1     0.737967588727E+04    0.73797E+04   -0.19283E+05 24824   0.177E+03
DAV:   2     0.782062947384E+03   -0.65976E+04   -0.63953E+04 32416   0.805E+02
DAV:   3    -0.504767842461E+03   -0.12868E+04   -0.12305E+04 39332   0.380E+02
DAV:   4    -0.654190455535E+03   -0.14942E+03   -0.14432E+03 38768   0.147E+02
DAV:   5    -0.668934483720E+03   -0.14744E+02   -0.14399E+02 40384   0.441E+01
DAV:   6    -0.670885864597E+03   -0.19514E+01   -0.19093E+01 39224   0.135E+01    0.432E+01
DAV:   7    -0.517263475960E+03    0.15362E+03   -0.83824E+01 32952   0.379E+01    0.289E+01
DAV:   8    -0.511277854463E+03    0.59856E+01   -0.16491E+01 42128   0.140E+01    0.256E+01
DAV:   9    -0.508092739992E+03    0.31851E+01   -0.16110E+01 37904   0.130E+01    0.165E+01
DAV:  10    -0.508602381998E+03   -0.50964E+00   -0.40275E+00 36920   0.845E+00    0.591E+00
DAV:  11    -0.508421590166E+03    0.18079E+00   -0.83531E-01 41760   0.467E+00    0.250E+00
DAV:  12    -0.508422143988E+03   -0.55382E-03   -0.14576E-01 37840   0.138E+00    0.131E+00
DAV:  13    -0.508433606108E+03   -0.11462E-01   -0.31148E-02 37904   0.916E-01    0.777E-01
DAV:  14    -0.508457052628E+03   -0.23447E-01   -0.24332E-02 34904   0.437E-01    0.514E-01
DAV:  15    -0.508466567046E+03   -0.95144E-02   -0.32728E-02 34392   0.538E-01    0.252E-01
DAV:  16    -0.508467615465E+03   -0.10484E-02   -0.53192E-03 38256   0.241E-01    0.156E-01
DAV:  17    -0.508467329563E+03    0.28590E-03   -0.94819E-04 36304   0.100E-01    0.125E-01
DAV:  18    -0.508467298884E+03    0.30679E-04   -0.10529E-03 30008   0.781E-02    0.870E-02
DAV:  19    -0.508467390729E+03   -0.91845E-04   -0.32695E-04 33696   0.956E-02    0.399E-02
DAV:  20    -0.508467402285E+03   -0.11556E-04   -0.19004E-04 30928   0.514E-02    0.259E-02
DAV:  21    -0.508467402030E+03    0.25554E-06   -0.41139E-05 22232   0.420E-02
   1 F= -.50846740E+03 E0= -.50846716E+03  d E =-.478473E-03  mag=     1.0001
  in kB      48.40984    48.34478    48.35947     0.00887     0.05635    -0.00978
  external pressure =       48.37 kB  Pullay stress =        0.00 kB

HgCl at 5 GPa, as DFT relaxed it:
Cmcm; a 10.692, b 6.047, c 5.659, α 90.0, β 90.0, γ 90.0
Hg 8g 0.618 0.672 0.250
Cl 8g 0.653 0.166 0.250
Hg has 1 Cl at 2.44 Å.

VASP's OSZICAR for HgCl at 5 GPa, and the stress from its OUTCAR, to which the script adds a correction for the finite basis (the Pulay stress):
       N       E                     dE             d eps       ncg     rms          rms(c)
DAV:   1    -0.223182295556E+03   -0.22318E+03   -0.17751E+00  4608   0.129E+01    0.228E+00
DAV:   2    -0.223174830162E+03    0.74654E-02   -0.11868E-01  5744   0.348E+00    0.139E+00
DAV:   3    -0.223175284118E+03   -0.45396E-03   -0.15577E-02  5956   0.102E+00    0.619E-01
DAV:   4    -0.223175540436E+03   -0.25632E-03   -0.17231E-03  5440   0.534E-01    0.272E-01
DAV:   5    -0.223175553920E+03   -0.13485E-04   -0.38966E-04  5432   0.146E-01    0.417E-02
DAV:   6    -0.223175552143E+03    0.17767E-05   -0.42494E-05  5400   0.768E-02    0.201E-02
DAV:   7    -0.223175553351E+03   -0.12076E-05   -0.66362E-06  3232   0.178E-02
   1 F= -.22317555E+03 E0= -.22317555E+03  d E =-.337792E-56
  in kB      49.44117    48.83126    48.65834     0.00000     0.00000     0.00000
  external pressure =       48.98 kB  Pullay stress =        0.00 kB

AgCl at 5 GPa, as DFT relaxed it:
Fm-3m; a 5.367, b 5.367, c 5.367, α 90.0, β 90.0, γ 90.0
Ag 4b 0.500 0.000 0.000
Cl 4a 0.000 0.000 0.000
Ag has 6 Cl at 2.68 Å.

VASP's OSZICAR for AgCl at 5 GPa, and the stress from its OUTCAR, to which the script adds a correction for the finite basis (the Pulay stress):
       N       E                     dE             d eps       ncg     rms          rms(c)
DAV:   1    -0.257962210124E+02   -0.25796E+02   -0.70787E-01  1712   0.732E+00    0.993E-01
DAV:   2    -0.257889509837E+02    0.72700E-02   -0.31883E-02  1936   0.230E+00    0.644E-01
DAV:   3    -0.257878348990E+02    0.11161E-02   -0.26526E-03  2016   0.516E-01    0.262E-01
DAV:   4    -0.257876554088E+02    0.17949E-03   -0.79609E-04  1728   0.409E-01    0.294E-02
DAV:   5    -0.257876512439E+02    0.41649E-05   -0.81304E-05  2000   0.144E-01    0.169E-02
DAV:   6    -0.257876537610E+02   -0.25171E-05   -0.74501E-06  2080   0.282E-02    0.780E-03
DAV:   7    -0.257876551629E+02   -0.14018E-05   -0.94179E-07  1776   0.856E-03    0.854E-04
DAV:   8    -0.257876551809E+02   -0.18022E-07   -0.98369E-08  1168   0.281E-03
   1 F= -.25787655E+02 E0= -.25787655E+02  d E =-.727178E-22
  in kB      45.16876    45.16876    45.16876     0.00000     0.00000     0.00000
  external pressure =       45.17 kB  Pullay stress =        0.00 kB

CaCl2 at 5 GPa, as DFT relaxed it:
Pnma; a 7.053, b 4.160, c 8.387, α 90.0, β 90.0, γ 90.0
Ca 4c 0.250 0.250 0.619
Cl 4c 0.355 0.250 0.929
Cl 4c 0.477 0.250 0.334
Ca has 9 Cl at 2.71–3.19 Å.

VASP's OSZICAR for CaCl2 at 5 GPa, and the stress from its OUTCAR, to which the script adds a correction for the finite basis (the Pulay stress):
       N       E                     dE             d eps       ncg     rms          rms(c)
DAV:   1    -0.125660827653E+03   -0.12566E+03   -0.52306E+00  4760   0.142E+01    0.428E+00
DAV:   2    -0.125483269103E+03    0.17756E+00   -0.42897E-01  5160   0.529E+00    0.135E+00
DAV:   3    -0.125442731618E+03    0.40537E-01   -0.14967E-01  4768   0.172E+00    0.128E+00
DAV:   4    -0.125442367585E+03    0.36403E-03   -0.14143E-02  5432   0.796E-01    0.430E-01
DAV:   5    -0.125441548927E+03    0.81866E-03   -0.67246E-03  5064   0.398E-01    0.748E-02
DAV:   6    -0.125441585042E+03   -0.36115E-04   -0.48380E-04  4936   0.184E-01    0.650E-02
DAV:   7    -0.125441592393E+03   -0.73514E-05   -0.41423E-05  4720   0.372E-02    0.157E-02
DAV:   8    -0.125441588315E+03    0.40780E-05   -0.37127E-06  2880   0.142E-02    0.126E-02
DAV:   9    -0.125441586502E+03    0.18128E-05   -0.34616E-06  2856   0.161E-02
   1 F= -.12544159E+03 E0= -.12544159E+03  d E =-.153180E-11
  in kB      49.68344    49.29283    49.70361     0.00000     0.00000     0.00000
  external pressure =       49.56 kB  Pullay stress =        0.00 kB

KCa2Cl5 at 5 GPa, as DFT relaxed it:
P21/c; a 8.239, b 7.310, c 11.503, α 90.0, β 90.3, γ 90.0
K 4e 0.007 0.941 0.333
Ca 4e 0.499 0.965 0.322
Ca 4e 0.751 0.574 0.508
Cl 4e 0.458 0.834 0.094
Cl 4e 0.719 0.960 0.501
Cl 4e 0.042 0.819 0.079
Cl 4e 0.732 0.684 0.280
Cl 4e 0.277 0.659 0.311
K has 9 Cl at 2.97–3.42 Å; Ca has 7 or 8 Cl at 2.64–2.89 Å.

VASP's OSZICAR for KCa2Cl5 at 5 GPa, and the stress from its OUTCAR, to which the script adds a correction for the finite basis (the Pulay stress):
       N       E                     dE             d eps       ncg     rms          rms(c)
DAV:   1    -0.325760972286E+03   -0.32576E+03   -0.66905E+00  3264   0.104E+01    0.370E+00
DAV:   2    -0.325779647124E+03   -0.18675E-01   -0.55637E-01  4648   0.397E+00    0.262E+00
DAV:   3    -0.325771384058E+03    0.82631E-02   -0.39066E-02  4800   0.965E-01    0.179E+00
DAV:   4    -0.325770664375E+03    0.71968E-03   -0.10832E-02  4752   0.375E-01    0.497E-01
DAV:   5    -0.325770879463E+03   -0.21509E-03   -0.13187E-03  4656   0.151E-01    0.185E-01
DAV:   6    -0.325770887212E+03   -0.77494E-05   -0.80336E-05  3736   0.482E-02
   1 F= -.32577089E+03 E0= -.32577089E+03  d E =-.155151E-32
  in kB      49.88671    49.86853    49.41420     0.00000     0.00000    -0.00041
  external pressure =       49.72 kB  Pullay stress =        0.00 kB

NaCl at 5 GPa, as DFT relaxed it:
Fm-3m; a 5.326, b 5.326, c 5.326, α 90.0, β 90.0, γ 90.0
Na 4b 0.500 0.000 0.000
Cl 4a 0.000 0.000 0.000
Na has 6 Cl at 2.66 Å.

VASP's OSZICAR for NaCl at 5 GPa, and the stress from its OUTCAR, to which the script adds a correction for the finite basis (the Pulay stress):
       N       E                     dE             d eps       ncg     rms          rms(c)
DAV:   1    -0.132465642112E+02   -0.13247E+02   -0.30068E-01  2256   0.261E+00    0.778E-01
DAV:   2    -0.132452764140E+02    0.12878E-02   -0.74085E-03  2272   0.593E-01    0.493E-01
DAV:   3    -0.132447837475E+02    0.49267E-03   -0.19185E-03  2400   0.372E-01    0.497E-02
DAV:   4    -0.132446478172E+02    0.13593E-03   -0.18312E-04  2400   0.108E-01    0.252E-02
DAV:   5    -0.132445919208E+02    0.55896E-04   -0.53743E-06  2416   0.136E-02    0.404E-03
DAV:   6    -0.132445714811E+02    0.20440E-04   -0.74864E-07  2272   0.394E-03    0.170E-03
DAV:   7    -0.132445691521E+02    0.23290E-05   -0.21334E-08  1712   0.941E-04    0.158E-03
DAV:   8    -0.132445715542E+02   -0.24020E-05   -0.10718E-08  1152   0.348E-04    0.133E-04
DAV:   9    -0.132445716165E+02   -0.62285E-07   -0.46899E-10  1024   0.111E-04
   1 F= -.13244572E+02 E0= -.13244572E+02  d E =-.546798E-40
  in kB      50.37645    50.37645    50.37645    -0.00000     0.00000     0.00000
  external pressure =       50.38 kB  Pullay stress =        0.00 kB
